# Optical properties: Ba5MgZnFeAgBr18, polymorph S40

The nominal charges in Ba5MgZnFeAgBr18 are Ba +2, Mg +2, Zn +2, Fe +2, Ag +2 and Br -1.

Optical properties of Ba5MgZnFeAgBr18 in polymorph S40
Structure: S40 (P1), 27 atoms
Spins: parallel, as relaxed; U − J: Fe 2.4 eV, as calculated in VASP for this composition, chosen within the range tried to match HSE06's moment
Method: independent electrons in r²SCAN+rVV10+U, shifted by 0.81 eV to HSE06's gap
Left out: excitons, local fields (not in the ±; a field response has them), transitions that need a phonon, spin–orbit coupling in the spectrum, bands over 22 eV up, transitions within an open shell
Not converged: absorption just above the edge, and so its onset and a film's efficiency


VASP, diagonal of the static dielectric tensor before the shift (principal values and birefringence use the whole tensor)
     E(ev)        X           Y           Z
    0.000000    3.916184    3.821522    3.917131

VASP, HSE06's levels at the band edges (eV)
 spin component 2
 k-point     7 :       0.0000    0.5000    0.5000
  band No.  band energies     occupation
    109       0.1026      1.00000
    110       0.5222      1.00000
    111       2.5091      0.00000
    112       2.5509      0.00000
 spin component 2
 k-point     3 :       0.0000    0.5000    0.0000
  band No.  band energies     occupation
    109       0.1337      1.00000
    110       0.4917      1.00000
    111       2.5067      0.00000
    112       2.5489      0.00000

Direct transitions in r²SCAN+rVV10+U, with oscillator strengths f along x, y, z
lowest: 1.180 eV at (0, -0.5, -0.5) in spin 2, (Br p 53% and Ag d 45%) → (Fe d 88% and Br p 10%), f = 0.0382, 0.0142, 0.0136
no single one among the 20 lowest at each point (from at most the 11 highest filled bands to at most the 7 lowest empty ones) has f ≥ 0.05

First and highest prominent peaks of the mean ε₂ below 12 eV
2.10 eV: 0.29, Br p → Fe d 43% and Ag d → Fe d 39% (at the absorption edge, so the first search, which began there, missed it; with so few k-points its height is rough)
3.14 eV: 0.56, Br p → Fe d 73% and Br p → Br p 13%
7.84 eV: 5.89, Br p → Ba d 44% and Br p → Br p 14%

Gap within each spin, in r²SCAN+U and in HSE06, both at 500 eV on a 2×2×2 mesh plus the band edges' points, with no rVV10 (eV)
spin 1: 3.78, 4.53
spin 2: 1.18, 1.98

Highest prominent peak of the loss function below 23 eV
16.3 eV: 0.93
at the end of that range it is higher, 2.03, so that peak isn't the main loss
the last 2 eV aren't reliable (no local fields, and the bands are running out)

Colour of daylight after 10 µm (CIELAB)
after the shift: L* 36, a* 51, b* 59
with no shift: L* 0, a* 0, b* 0

Values (± is the change between k-meshes, and at least the last digit)
Gap in r²SCAN+rVV10+U (eV): 1.18
Gap in HSE06 (eV): 1.98 ± 0.02
Least direct gap after the shift (eV): 1.99 ± 0.02
Gap in HSE06 with r²SCAN+U's spin–orbit change (eV): 1.97 ± 0.02
Mean electronic permittivity after the shift: 3.58 ± 0.01
Most that the missing bands could add to it, by the sum rule: 0.13
Mean permittivity with no shift: 3.88
Mean index at 1064 nm: 1.914 ± 0.003
Birefringence at 1064 nm without local fields: 0.059 ± 0.001
Energy at which absorption first reaches 1 per µm (eV): 1.99 ± 0.02
Absorption 0.5 eV above the least direct gap (1/µm): 1.0 ± 0.1
Ideal solar efficiency of a 500 nm film (%): 17.1 ± 0.3
Solar limit of a perfect absorber with the same gap (%): 23.2 ± 0.5



Wall time and hardware
r²SCAN+rVV10+U, self-consistent (for the spectrum), in VASP at 600 eV, 27 atoms of S40 (P1), 14 k-points, 150 bands: 789 s on 60 CPU cores (AMD EPYC)
r²SCAN+rVV10+U, dielectric function at the held density (for the spectrum), in VASP at 600 eV, 27 atoms of S40 (P1), 8 k-points, 360 bands: 383 s on 60 CPU cores (AMD EPYC)
r²SCAN+rVV10+U, dielectric function at the held density (for the spectrum), in VASP at 600 eV, 27 atoms of S40 (P1), 14 k-points, 360 bands: 641 s on 60 CPU cores (AMD EPYC)
r²SCAN+rVV10+U, dipoles at single k-points at the held density (for the spectrum), in VASP at 600 eV, 27 atoms of S40 (P1), 4 k-points, 180 bands: 283 s on 60 CPU cores (AMD EPYC)
r²SCAN+U, self-consistent (for HSE06's gap), in VASP at 500 eV, 27 atoms of S40 (P1), 8 k-points, 150 bands: 337 s on 60 CPU cores (Intel(R) Xeon(R) Processor)
r²SCAN+U, continued with the band edges' points (for HSE06's gap), in VASP at 500 eV, 27 atoms of S40 (P1), 8 k-points, 150 bands: 186 s on 60 CPU cores (Intel(R) Xeon(R) Processor)
HSE06, self-consistent from converged r²SCAN+U orbitals (for HSE06's gap), in VASP at 500 eV, 27 atoms of S40 (P1), 8 k-points, 135 bands: 1160 s on 60 CPU cores (Intel(R) Xeon(R) Processor)
r²SCAN+U, self-consistent (for the error bar of HSE06's gap), in VASP at 500 eV, 27 atoms of S40 (P1), 1 k-point, 150 bands: 54 s on 60 CPU cores (Intel(R) Xeon(R) Processor)
r²SCAN+U, continued with the band edges' points (for the error bar of HSE06's gap), in VASP at 500 eV, 27 atoms of S40 (P1), 3 k-points, 140 bands: 66 s on 60 CPU cores (Intel(R) Xeon(R) Processor)
HSE06, self-consistent from converged r²SCAN+U orbitals (for the error bar of HSE06's gap), in VASP at 500 eV, 27 atoms of S40 (P1), 3 k-points, 140 bands: 119 s on 60 CPU cores (Intel(R) Xeon(R) Processor)
r²SCAN+U, self-consistent (for the spin–orbit change), in VASP at 500 eV, 27 atoms of S40 (P1), 8 k-points, 150 bands: 441 s on 60 CPU cores (AMD EPYC)
r²SCAN+U, continued with the band edges' points (for the spin–orbit change), in VASP at 500 eV, 27 atoms of S40 (P1), 8 k-points, 150 bands: 200 s on 60 CPU cores (AMD EPYC)
Rough PBE+U steps, only to start the orbitals of spinors (for the spin–orbit change), in VASP at 500 eV, 27 atoms of S40 (P1), 8 k-points, 285 bands: 352 s on 60 CPU cores (AMD EPYC)
r²SCAN+U with spin–orbit coupling, self-consistent (for the spin–orbit change), in VASP at 500 eV, 27 atoms of S40 (P1), 8 k-points, 285 bands: 1502 s on 60 CPU cores (AMD EPYC)
r²SCAN+U with spin–orbit coupling, continued with the band edges' points (for the spin–orbit change), in VASP at 500 eV, 27 atoms of S40 (P1), 8 k-points, 285 bands: 1031 s on 60 CPU cores (AMD EPYC)

Further known sources of error: the limited number of empty bands.
